# A search for the voltage window for S14: VBSO3

Its self-consistent runs, the preliminary ones and those for corrections included. Energies and band edges depend on the cutoff and k-points, and different programs and functionals share no zero
| Program | Functional | Cutoff (eV) | Cell | Å³/atom | k-points | Energy (eV) | Pressure (GPa) | Largest force (eV/Å) |
| --- | --- | --- | --- | --- | --- | --- | --- | --- |
| VASP | r2scan+rvv10 (spin) | 500 | V2B2O6 | 8.970 | 13 | −107.73004 |  | 0.0311 |
| VASP | r2scan+rvv10 (spin) | 600 | V2B2O6 | 8.882 | 13 | −107.76319 | −0.090 | 0.0002 |
| VASP | r2scan+rvv10 (spin) | 600 | V2B2O6 | 8.882 | 38 | −107.76356 | −0.096 | 0.0008 |
| VASP | r2scan+rvv10 | 500 | V2B2O6 | 8.882 | 17 | −104.93064 |  | 0.3429 |
| VASP | r2scan+rvv10 (spin) | 500 | V2B2O6 | 8.882 | 17 | −107.73449 |  | 0.0052 |
| VASP | r2scan+rvv10 (spin) | 500 | V2B2O6 | 8.882 | 17 | −107.66723 |  | 0.0211 |
| VASP | r2scan+rvv10 (spin) | 500 | V4B4O12 | 8.882 | 26 | −215.42836 |  | 0.0523 |
| VASP | r2scan+rvv10 (spin) | 500 | V2B2O6 | 8.882 | 20 | −107.73541 |  | 0.0054 |
| VASP | r2scan+rvv10 (spin) | 500 | V4B4O12 | 8.882 | 10 | −215.40261 |  | 0.0531 |
| VASP | r2scan+rvv10 (spin) | 500 | V4B4O12 | 8.882 | 26 | −215.39141 |  | 0.0513 |
| VASP | r2scan+rvv10 (spin) | 600 | V2B2O6 | 8.882 | 32 | −107.76370 | −0.097 | 0.0008 |
| VASP | r2scan+rvv10 (spin) | 500 | V2O4 | 9.779 | 15 | −70.80992 |  | 0.0001 |
| VASP | r2scan+rvv10 (spin) | 600 | V2O4 | 9.656 | 24 | −70.82915 | 0.282 | 0.0129 |
| VASP | r2scan+rvv10 | 500 | V2O4 | 9.656 | 36 | −70.33132 |  | 0.1467 |
| VASP | r2scan+rvv10 (spin) | 500 | V2O4 | 9.656 | 36 | −70.79242 |  | 0.0370 |
| VASP | r2scan+rvv10 (spin) | 500 | V2O4 | 9.656 | 36 | −70.51815 |  | 0.0458 |
| VASP | r2scan+rvv10 (spin) | 500 | V4O8 | 9.656 | 20 | −141.09201 |  | 0.5440 |
| VASP | r2scan+rvv10 (spin) | 500 | V4O8 | 9.656 | 28 | −141.24445 |  | 0.0790 |
| VASP | r2scan+rvv10 (spin) | 500 | V4O8 | 9.656 | 18 | −141.09711 |  | 0.5009 |
| VASP | r2scan+rvv10 (spin) | 500 | V2O4 | 9.656 | 36 | −70.79461 |  | 0.0437 |
| VASP | r2scan+rvv10 (spin) | 600 | V4O8 | 9.644 | 15 | −141.08276 | 0.133 | 0.0160 |
| VASP | r2scan+rvv10 (spin) | 600 | V2O4 | 9.656 | 90 | −70.82967 | 0.249 | 0.0399 |
| VASP | r2scan+rvv10 (spin) | 600 | V4O8 | 9.644 | 50 | −141.08180 | 0.176 | 0.0176 |
| VASP | r2scan+rvv10 (spin) | 600 | V4O8 | 9.704 | 15 | −141.38358 | 0.289 | 0.0305 |
| VASP | r2scan+rvv10 (spin) | 600 | V4O8 | 9.704 | 30 | −141.38592 | 0.296 | 0.0263 |
| VASP | r2scan+rvv10 (spin) | 500 | V4S16 | 23.352 | 6 | −200.86281 |  | 0.2053 |
| VASP | r2scan+rvv10 | 600 | V4S16 | 20.803 | 6 | −201.21303 | −0.026 | 0.0227 |
| VASP | r2scan+rvv10 | 600 | V4S16 | 20.772 | 6 | −201.21363 | 0.010 | 0.0089 |
| VASP | r2scan+rvv10 (spin) | 500 | V4S16 | 20.772 | 6 | −201.35310 |  | 0.9590 |
| VASP | r2scan+rvv10 | 500 | V4S16 | 20.772 | 6 | −201.11687 |  | 0.0263 |
| VASP | r2scan+rvv10 (spin) | 500 | V8S32 | 20.772 | 4 | −402.71033 |  | 0.9705 |
| VASP | r2scan+rvv10 (spin) | 600 | V4S16 | 21.009 | 6 | −201.71589 | −0.009 | 0.0109 |
| VASP | r2scan+rvv10 (spin) | 600 | V4S16 | 21.009 | 18 | −201.71820 | 0.075 | 0.0102 |
| VASP | r2scan+rvv10 (spin) | 500 | V4S16 | 21.009 | 22 | −200.67438 |  | 0.1299 |
| VASP | r2scan+rvv10 (spin) | 500 | V4S16 | 21.009 | 22 | −201.36375 |  | 0.8058 |
| VASP | r2scan+rvv10 (spin) | 500 | V4S16 | 21.009 | 22 | −201.62460 |  | 0.0139 |
| VASP | r2scan+rvv10 (spin) | 500 | V4S16 | 21.009 | 22 | −201.24545 |  | 1.0400 |
| VASP | r2scan+rvv10 (spin) | 500 | V8S32 | 21.009 | 17 | −403.25396 |  | 0.0167 |
| VASP | r2scan+rvv10 (spin) | 500 | V4S16 | 21.009 | 27 | −200.67339 |  | 0.1278 |
| VASP | r2scan+rvv10 (spin) | 600 | V4S16 | 21.028 | 6 | −201.50403 | −0.008 | 0.0070 |
| VASP | r2scan+rvv10 (spin) | 600 | V4S16 | 21.028 | 18 | −201.50598 | 0.059 | 0.0058 |
| VASP | r2scan+rvv10 (spin) | 500 | Li6B14O24 | 9.318 | 7 | −380.03826 |  | 0.1083 |
| VASP | r2scan+rvv10 | 600 | Li6B14O24 | 9.210 | 7 | −380.11208 | 0.017 | 0.0164 |
| VASP | r2scan+rvv10 | 600 | Li6B14O24 | 9.210 | 31 | −380.11199 | −0.099 | 0.0220 |
| VASP | r2scan+rvv10 (spin) | 500 | V6O10 | 10.182 | 12 | −196.06986 |  | 0.2201 |
| VASP | r2scan+rvv10 (spin) | 600 | V6O10 | 10.033 | 21 | −196.24395 | 0.038 | 0.0096 |
| VASP | r2scan+rvv10 | 500 | V6O10 | 10.033 | 31 | −192.45354 |  | 0.8273 |
| VASP | r2scan+rvv10 (spin) | 500 | V6O10 | 10.033 | 31 | −196.14934 |  | 0.0194 |
| VASP | r2scan+rvv10 (spin) | 500 | V6O10 | 10.033 | 31 | −195.53276 |  | 0.4488 |
| VASP | r2scan+rvv10 (spin) | 500 | V6O10 | 10.033 | 31 | −195.33160 |  | 0.2623 |
| VASP | r2scan+rvv10 (spin) | 500 | V6O10 | 10.033 | 31 | −195.69936 |  | 0.7804 |
| VASP | r2scan+rvv10 (spin) | 500 | V12O20 | 10.033 | 31 | −391.61152 |  | 0.6933 |
| VASP | r2scan+rvv10 (spin) | 500 | V6O10 | 10.033 | 39 | −196.15126 |  | 0.0224 |
| VASP | r2scan+rvv10 (spin) | 500 | V12O20 | 10.033 | 18 | −391.33540 |  | 0.1558 |
| VASP | r2scan+rvv10 (spin) | 600 | V12O20 | 10.061 | 10 | −392.02486 | −0.022 | 0.0282 |
| VASP | r2scan+rvv10 (spin) | 600 | V12O20 | 10.061 | 82 | −392.02477 | −0.003 | 0.0293 |
| VASP | r2scan+rvv10 (spin) | 600 | V6O10 | 10.033 | 93 | −196.24256 | 0.085 | 0.0225 |
| VASP | r2scan+rvv10 (spin) | 500 | Li4B12O20 | 8.874 | 9 | −313.28500 |  | 0.0973 |
| VASP | r2scan+rvv10 | 600 | Li4B12O20 | 8.745 | 6 | −313.33638 | −0.089 | 0.0292 |
| VASP | r2scan+rvv10 | 600 | Li4B12O20 | 8.745 | 18 | −313.33600 | −0.091 | 0.0289 |
| VASP | r2scan+rvv10 (spin) | 500 | Li8B16O28 | 8.975 | 5 | −446.59142 |  | 0.1091 |
| VASP | r2scan+rvv10 | 600 | Li8B16O28 | 8.706 | 4 | −446.70703 | −0.058 | 0.0292 |
| VASP | r2scan+rvv10 | 600 | Li8B16O28 | 8.706 | 12 | −446.70861 | −0.181 | 0.0292 |
| VASP | r2scan+rvv10 (spin) | 500 | Li1V3O6 | 9.756 | 19 | −112.87716 |  | 0.2858 |
| VASP | r2scan+rvv10 (spin) | 600 | Li1V3O6 | 9.692 | 19 | −112.94112 | 0.038 | 0.0119 |
| VASP | r2scan+rvv10 (spin) | 600 | Li1V3O6 | 9.692 | 78 | −112.94149 | −0.012 | 0.0153 |
| VASP | r2scan+rvv10 | 500 | Li1V3O6 | 9.692 | 40 | −111.32073 |  | 0.6029 |
| VASP | r2scan+rvv10 (spin) | 500 | Li1V3O6 | 9.692 | 40 | −112.88864 |  | 0.0208 |
| VASP | r2scan+rvv10 (spin) | 500 | Li1V3O6 | 9.692 | 40 | −112.77225 |  | 0.4538 |
| VASP | r2scan+rvv10 (spin) | 500 | Li1V3O6 | 9.692 | 40 | −112.73880 |  | 0.5528 |
| VASP | r2scan+rvv10 (spin) | 500 | Li1V3O6 | 9.692 | 40 | −112.61796 |  | 0.6417 |
| VASP | r2scan+rvv10 (spin) | 500 | Li2V6O12 | 9.692 | 31 | −225.43371 |  | 0.7632 |
| VASP | r2scan+rvv10 (spin) | 500 | Li1V3O6 | 9.692 | 39 | −112.88957 |  | 0.0189 |
| VASP | r2scan+rvv10 (spin) | 500 | Li2V6O12 | 9.692 | 24 | −225.74962 |  | 0.0697 |
| VASP | r2scan+rvv10 (spin) | 500 | Li2V6O12 | 9.692 | 31 | −225.41619 |  | 0.7959 |
| VASP | r2scan+rvv10 (spin) | 600 | Li2V6O12 | 9.691 | 18 | −225.60956 | 0.012 | 0.0165 |
| VASP | r2scan+rvv10 (spin) | 600 | Li1V3O6 | 9.692 | 69 | −112.94143 | −0.011 | 0.0155 |
| VASP | r2scan+rvv10 (spin) | 600 | Li2V6O12 | 9.691 | 62 | −225.60977 | 0.008 | 0.0158 |
